# A search for spin spirals for S1289: KRbTlV3Cl9

Its self-consistent runs. A gap that is reported also takes in k-points off these meshes
| Program | Functional | Cutoff (eV) | Cell | Å³/atom | k-points | Energy (eV) | Band edges on its mesh (eV) | Pressure (GPa) | Largest force (eV/Å) |
| --- | --- | --- | --- | --- | --- | --- | --- | --- | --- |
| Our DFT code | r2scan+rvv10 (spin) | 500 | Rb4K4Tl4V12Cl36 | 23.855 | 10 | −139181.81599 | 6.0683 8.3468 | −0.165 | 0.1869 |
| Our DFT code | r2scan+rvv10 (spin) | 500 | Rb4K4Tl4V12Cl36 | 23.855 | 10 | −139181.80997 | 6.0817 8.3952 | −0.154 | 0.2064 |
| Our DFT code | r2scan+rvv10 (spin) | 500 | Rb4K4Tl4V12Cl36 | 23.855 | 10 | −139181.80864 | 6.0758 8.3811 | −0.146 | 0.2002 |
| Our DFT code | r2scan+rvv10 (spin) | 500 | Rb4K4Tl4V12Cl36 | 23.855 | 10 | −139181.78884 | 6.0404 8.3798 | −0.147 | 0.1849 |
| Our DFT code | r2scan+rvv10 (spin) | 500 | Rb4K4Tl4V12Cl36 | 23.855 | 10 | −139181.81082 | 6.0456 8.3785 | −0.155 | 0.1985 |
| Our DFT code | r2scan+rvv10 (spin) | 500 | Rb4K4Tl4V12Cl36 | 23.855 | 10 | −139181.81140 | 6.0655 8.3809 | −0.155 | 0.2059 |
| Our DFT code | r2scan+rvv10 (spin) | 500 | Rb4K4Tl4V12Cl36 | 23.855 | 10 | −139181.81127 | 6.0737 8.3655 | −0.155 | 0.2064 |
| Our DFT code | r2scan+rvv10 (spin) | 500 | Rb4K4Tl4V12Cl36 | 23.855 | 10 | −139181.78821 | 6.0619 8.3732 | −0.147 | 0.1973 |
| Our DFT code | r2scan+rvv10 (spin) | 500 | Rb4K4Tl4V12Cl36 | 23.855 | 10 | −139181.80292 | 6.0681 8.3884 | −0.143 | 0.1990 |
| Our DFT code | r2scan+rvv10 (spin) | 500 | Rb4K4Tl4V12Cl36 | 23.855 | 10 | −139181.76393 | 6.0903 8.3828 | −0.112 | 0.1939 |
| Our DFT code | r2scan+rvv10 (spin) | 500 | Rb4K4Tl4V12Cl36 | 23.855 | 10 | −139181.78827 | 6.0508 8.3725 | −0.147 | 0.1850 |
| Our DFT code | r2scan+rvv10 (spin) | 500 | Rb4K4Tl4V12Cl36 | 23.855 | 10 | −139181.79053 | 6.0299 8.3955 | −0.148 | 0.1947 |
| Our DFT code | r2scan+rvv10 (spin) | 500 | Rb4K4Tl4V12Cl36 | 23.855 | 10 | −139181.76686 | 6.0892 8.3746 | −0.114 | 0.1867 |
| Our DFT code | r2scan+rvv10 (spin) | 500 | Rb4K4Tl4V12Cl36 | 23.855 | 10 | −139181.79056 | 6.0782 8.3694 | −0.140 | 0.1895 |
| Our DFT code | r2scan+rvv10 (spin) | 500 | Rb4K4Tl4V12Cl36 | 23.855 | 10 | −139181.79056 | 6.0495 8.3885 | −0.148 | 0.1847 |
| Our DFT code | r2scan+rvv10 (spin) | 500 | Rb4K4Tl4V12Cl36 | 23.855 | 10 | −139181.79025 | 6.0685 8.3767 | −0.139 | 0.2001 |
| Our DFT code | r2scan+rvv10 (spin) | 500 | Rb4K4Tl4V12Cl36 | 23.855 | 10 | −139181.80902 | 6.0946 8.3590 | −0.145 | 0.2060 |
| Our DFT code | r2scan+rvv10 (spin) | 500 | Rb4K4Tl4V12Cl36 | 23.855 | 10 | −139181.70868 | 6.1455 8.3636 | −0.056 | 0.0207 |
